# Self-consistent phonons for S117: KLuBr4

Its self-consistent runs, the preliminary ones and those for corrections included. Energies and band edges depend on the cutoff and k-points, and different programs and functionals share no zero. A gap that is reported also takes in k-points off these meshes
| Program | Functional | Cutoff (eV) | Cell | Å³/atom | k-points | Energy (eV) | Band edges on its mesh (eV) | Pressure (GPa) | Largest force (eV/Å) |
| --- | --- | --- | --- | --- | --- | --- | --- | --- | --- |
| Our DFT code | r2scan+rvv10 | 500 | K8Lu8Br32 | 30.406 | 5 | −219685.91208 | 3.7227 8.1041 | −0.185 | 0.0344 |
| Our DFT code | r2scan+rvv10 | 500 | K8Lu8Br32 | 30.256 | 5 | −219685.91714 | 3.7812 8.1607 | 0.015 | 0.0064 |
| Our DFT code | r2scan+rvv10 | 500 | K8Lu8Br32 | 30.256 | 12 | −219685.91770 | 3.7811 8.1607 | 0.015 | 0.0063 |
| Our DFT code | r2scan+rvv10 | 500 | K8Lu8Br32 | 30.256 | 2 | −219685.92853 | 3.7221 8.2211 | 0.011 | 0.0073 |
| Our DFT code | r2scan+rvv10 | 500 | K8Lu8Br32 | 30.854 | 2 | −219683.69827 | 3.7436 7.9398 | 0.058 | 1.4212 |
| Our DFT code | r2scan+rvv10 | 500 | K8Lu8Br32 | 30.854 | 2 | −219684.14247 | 3.5957 7.9078 | −0.255 | 1.2151 |
| Our DFT code | r2scan+rvv10 | 500 | K8Lu8Br32 | 30.854 | 2 | −219683.86275 | 3.8631 7.8701 | −0.039 | 2.4166 |
| Our DFT code | r2scan+rvv10 | 500 | K8Lu8Br32 | 30.854 | 2 | −219684.09579 | 3.6835 7.9879 | 0.303 | 1.5849 |
| Our DFT code | r2scan+rvv10 | 500 | K8Lu8Br32 | 30.854 | 2 | −219683.68851 | 3.7930 7.8605 | −0.375 | 1.2660 |
| Our DFT code | r2scan+rvv10 | 500 | K8Lu8Br32 | 30.854 | 2 | −219684.09622 | 3.7546 7.9858 | 0.066 | 1.0491 |
| Our DFT code | r2scan+rvv10 | 500 | K8Lu8Br32 | 30.854 | 2 | −219683.73883 | 3.7663 7.9096 | −0.328 | 1.6232 |
| Our DFT code | r2scan+rvv10 | 500 | K8Lu8Br32 | 30.854 | 2 | −219684.27129 | 3.5990 7.9159 | −0.165 | 0.9219 |
| Our DFT code | r2scan+rvv10 | 500 | K8Lu8Br32 | 30.854 | 2 | −219684.14649 | 3.7873 7.9521 | −0.283 | 1.1520 |
| Our DFT code | r2scan+rvv10 | 500 | K8Lu8Br32 | 30.854 | 2 | −219684.49902 | 3.6568 7.9831 | −0.207 | 1.0385 |
| Our DFT code | r2scan+rvv10 | 500 | K8Lu8Br32 | 30.854 | 2 | −219684.15625 | 3.7271 7.9992 | −0.008 | 1.2199 |
| Our DFT code | r2scan+rvv10 | 500 | K8Lu8Br32 | 30.854 | 2 | −219683.72743 | 3.7134 7.9777 | −0.151 | 1.0922 |
| Our DFT code | r2scan+rvv10 | 500 | K8Lu8Br32 | 30.854 | 2 | −219684.10454 | 3.7751 7.9196 | −0.165 | 1.3702 |
| Our DFT code | r2scan+rvv10 | 500 | K8Lu8Br32 | 30.854 | 2 | −219683.77076 | 3.7947 7.9240 | −0.142 | 1.1099 |
